# More states and competing phases in DFT: MgAlAt5

DFT here is VASP in r²SCAN+rVV10.

S28, as DFT relaxed it:
P1; a 10.880, b 16.179, c 16.212, α 64.6, β 73.2, γ 73.2
Mg 0.311 0.262 0.280
Mg 0.310 0.781 0.261
Mg 0.690 0.738 0.721
Mg 0.689 0.219 0.739
Mg 0.312 0.762 0.779
Mg 0.314 0.280 0.761
Mg 0.687 0.238 0.221
Mg 0.686 0.719 0.239
Al 0.147 0.071 0.315
Al 0.151 0.315 0.570
Al 0.853 0.929 0.686
Al 0.849 0.685 0.430
Al 0.150 0.571 0.814
Al 0.148 0.816 0.069
Al 0.851 0.429 0.186
Al 0.852 0.185 0.930
At 0.480 0.882 0.635
At 0.475 0.634 0.382
At 0.520 0.118 0.365
At 0.525 0.365 0.618
At 0.905 0.064 0.318
At 0.909 0.317 0.564
At 0.110 0.163 0.425
At 0.112 0.928 0.160
At 0.286 0.667 0.654
At 0.286 0.155 0.667
At 0.286 0.386 0.398
At 0.283 0.899 0.385
At 0.095 0.936 0.683
At 0.091 0.684 0.435
At 0.890 0.837 0.575
At 0.890 0.073 0.839
At 0.715 0.333 0.347
At 0.713 0.845 0.333
At 0.715 0.614 0.601
At 0.718 0.100 0.615
At 0.478 0.382 0.135
At 0.479 0.134 0.882
At 0.522 0.618 0.865
At 0.521 0.865 0.118
At 0.908 0.563 0.817
At 0.906 0.818 0.063
At 0.112 0.663 0.925
At 0.115 0.427 0.661
At 0.283 0.167 0.154
At 0.282 0.655 0.167
At 0.286 0.886 0.898
At 0.287 0.400 0.885
At 0.093 0.436 0.183
At 0.093 0.185 0.935
At 0.888 0.336 0.076
At 0.885 0.573 0.339
At 0.717 0.832 0.846
At 0.716 0.345 0.833
At 0.715 0.114 0.101
At 0.714 0.600 0.115
Mg has 6 At at 2.87–3.28 Å; Al has 4 At at 2.65–2.67 Å.

The relaxation of S28 on the coarser k-mesh, printed by the script:
step    energy/eV  volume/Å³  force/(eV/Å)  pressure/GPa  cycles
   1  -2491.53638   2500.588        0.1708        -0.543      13
   2  -2491.14369   2450.878        1.0215        -0.163      10
   3  -2491.50677   2456.485        0.5081        -0.049      11
   4  -2491.51286    2446.65        0.5402        -0.092      11
   5  -2491.59777   2447.776        0.3424        -0.145      10
   6  -2491.43058   2411.548        0.7292         0.359      10
   7  -2491.58336   2436.556         0.506         0.068      12
   8  -2491.43065   2436.573        0.6803        -0.007      11
   9  -2491.49331   2440.272        0.7718         0.071      11
  10  -2491.51479   2432.196        0.6505        -0.002      11
  11  -2491.67209   2432.325        0.3812        -0.003      12
  12  -2491.57313   2431.581        0.6396         0.109      10
  13  -2491.66812    2431.27        0.3208         0.006      10
  14  -2491.69008   2436.228        0.2772        -0.025      11
  15  -2491.69004   2431.979        0.2311         0.019      10
  16  -2491.69058   2427.319        0.3108         0.004      11
  17  -2491.67913   2428.139        0.2447          0.05      10
  18  -2491.71805    2432.27        0.1142        -0.004      11
  19   -2491.6961   2430.869        0.3018        -0.001      10
  20  -2491.72494   2426.968        0.1476         0.012       9
  21  -2491.72869    2426.88        0.1157         0.008      12
  22  -2491.73289   2426.698        0.0749         0.028      10
  23  -2491.73528   2427.414         0.083         0.003      13
  24  -2491.73811   2425.775        0.0608         0.058      11
  25   -2491.7421   2428.854         0.063        -0.032      11
  26  -2491.74562   2424.997        0.0491        -0.004      11
  27  -2491.74683   2420.958        0.0493         0.024      11
  28  -2491.74767   2420.424        0.0388         0.189      10
  29  -2491.72464   2428.291        0.1911        -0.029      12
  30  -2491.74947    2422.86        0.0366          0.01      11

VASP's OSZICAR for S28, on the final 3×2×2 k-mesh:
       N       E                     dE             d eps       ncg     rms          rms(c)
DAV:   1    -0.249210467202E+04   -0.24921E+04   -0.12223E+01  9336   0.133E+01    0.402E+00
DAV:   2    -0.249196062680E+04    0.14405E+00   -0.13181E+00 12448   0.474E+00    0.294E+00
DAV:   3    -0.249195523787E+04    0.53889E-02   -0.57007E-01 11376   0.193E+00    0.111E+00
DAV:   4    -0.249195056527E+04    0.46726E-02   -0.10970E-01 11344   0.155E+00    0.102E+00
DAV:   5    -0.249195302428E+04   -0.24590E-02   -0.19844E-02 10952   0.601E-01    0.445E-01
DAV:   6    -0.249195230108E+04    0.72320E-03   -0.62009E-03 10736   0.335E-01    0.494E-01
DAV:   7    -0.249195272414E+04   -0.42305E-03   -0.22954E-03 11808   0.235E-01    0.542E-01
DAV:   8    -0.249195225062E+04    0.47352E-03   -0.10654E-03 11272   0.215E-01    0.303E-01
DAV:   9    -0.249195227264E+04   -0.22026E-04   -0.17713E-04  8208   0.597E-02    0.296E-01
DAV:  10    -0.249195230339E+04   -0.30746E-04   -0.79922E-06  4256   0.244E-02    0.169E-01
DAV:  11    -0.249195233528E+04   -0.31885E-04   -0.14549E-05  4136   0.204E-02    0.531E-02
DAV:  12    -0.249195234632E+04   -0.11045E-04   -0.88186E-06  4064   0.171E-02
   1 F= -.24919523E+04 E0= -.24919523E+04  d E =-.138222E-19
